# A search for hops corrected by DFT for S1: TiRe6Si2O18

Its self-consistent runs, the preliminary ones and those for corrections included. Energies and band edges depend on the cutoff and k-points, and different programs and functionals share no zero
| Program | Functional | Cutoff (eV) | Cell | Å³/atom | k-points | Energy (eV) | Pressure (GPa) | Largest force (eV/Å) |
| --- | --- | --- | --- | --- | --- | --- | --- | --- |
| VASP | r2scan+rvv10 (charge +2) | 600 | Ti3Re18Si6O53 | 9.640 | 4 | −1557.07157 | −7.802 | 1.1873 |
| VASP | r2scan+rvv10 (charge +2) | 600 | Ti3Re18Si6O53 | 9.640 | 4 | −1557.37327 | −6.909 | 1.2860 |
| VASP | r2scan+rvv10 (charge +2) | 600 | Ti3Re18Si6O53 | 9.640 | 4 | −1557.50883 | −5.712 | 0.7801 |
| VASP | r2scan+rvv10 (charge +2) | 600 | Ti3Re18Si6O53 | 9.640 | 4 | −1557.58708 | −6.008 | 0.4738 |
| VASP | r2scan+rvv10 (charge +2) | 600 | Ti3Re18Si6O53 | 9.640 | 4 | −1557.60628 | −6.246 | 0.0948 |
| VASP | r2scan+rvv10 (charge +2) | 600 | Ti3Re18Si6O53 | 9.640 | 4 | −1557.14741 | −7.043 | 1.6025 |
| VASP | r2scan+rvv10 (charge +2) | 600 | Ti3Re18Si6O53 | 9.640 | 4 | −1557.37750 | −5.396 | 2.9043 |
| VASP | r2scan+rvv10 (charge +2) | 600 | Ti3Re18Si6O53 | 9.640 | 4 | −1557.60734 | −6.267 | 1.3302 |
| VASP | r2scan+rvv10 (charge +2) | 600 | Ti3Re18Si6O53 | 9.640 | 4 | −1557.66914 | −6.219 | 0.5431 |
| VASP | r2scan+rvv10 (charge +2) | 600 | Ti3Re18Si6O53 | 9.640 | 4 | −1557.68938 | −6.070 | 0.3387 |
| VASP | r2scan+rvv10 (charge +2) | 600 | Ti3Re18Si6O53 | 9.640 | 4 | −1556.92790 | −7.115 | 1.3717 |
| VASP | r2scan+rvv10 (charge +2) | 600 | Ti3Re18Si6O53 | 9.640 | 4 | −1557.15140 | −5.826 | 2.3698 |
| VASP | r2scan+rvv10 (charge +2) | 600 | Ti3Re18Si6O53 | 9.640 | 4 | −1557.30178 | −5.888 | 0.7562 |
| VASP | r2scan+rvv10 (charge +2) | 600 | Ti3Re18Si6O53 | 9.640 | 4 | −1557.34512 | −6.120 | 0.2435 |
| VASP | r2scan+rvv10 (charge +2) | 600 | Ti3Re18Si6O53 | 9.640 | 5 | −1555.52150 | −6.312 | 1.4633 |
| VASP | r2scan+rvv10 (charge +2) | 600 | Ti3Re18Si6O53 | 9.640 | 5 | −1555.74791 | −5.836 | 0.5933 |
| VASP | r2scan+rvv10 (charge +2) | 600 | Ti3Re18Si6O53 | 9.640 | 5 | −1555.77146 | −5.864 | 0.3630 |
| VASP | r2scan+rvv10 (charge +2) | 600 | Ti3Re18Si6O53 | 9.640 | 5 | −1555.79684 | −5.658 | 0.4238 |
